# Thermodynamic integration for F1-1: SrLi2ThO4

Its self-consistent runs, the preliminary ones and those for corrections included. Energies and band edges depend on the cutoff and k-points, and different programs and functionals share no zero
| Program | Functional | Cutoff (eV) | Cell | Å³/atom | k-points | Energy (eV) | Pressure (GPa) | Largest force (eV/Å) |
| --- | --- | --- | --- | --- | --- | --- | --- | --- |
| VASP | r2scan+rvv10 | 600 | Li4Sr2Th2O8 | 12.860 | 26 | −297.20529 | 0.071 | 0.0110 |
| VASP | r2scan+rvv10 | 600 | Li8Sr4Th4O16 | 13.619 | 7 | −584.24720 | 0.869 | 4.7021 |
| VASP | r2scan+rvv10 | 600 | Li8Sr4Th4O16 | 18.599 | 6 | −569.20064 | −5.999 | 8.4936 |
| VASP | r2scan+rvv10 | 600 | Li8Sr4Th4O16 | 25.078 | 7 | −558.59342 | −0.505 | 4.8161 |
| VASP | r2scan+rvv10 | 600 | Li8Sr4Th4O16 | 13.000 | 7 | −590.68201 | 1.263 | 2.9236 |
| VASP | r2scan+rvv10 | 600 | Li8Sr4Th4O16 | 18.434 | 7 | −568.29723 | 0.891 | 6.9962 |
| VASP | r2scan+rvv10 | 600 | Li8Sr4Th4O16 | 15.250 | 6 | −578.33054 | −0.730 | 5.3578 |
| VASP | r2scan+rvv10 | 600 | Li8Sr4Th4O16 | 13.623 | 7 | −586.95939 | −0.251 | 2.9630 |
| VASP | r2scan+rvv10 | 600 | Li8Sr4Th4O16 | 14.738 | 7 | −582.66979 | −5.371 | 4.1909 |
| VASP | r2scan+rvv10 | 600 | Li8Sr4Th4O16 | 12.506 | 7 | −591.36664 | 4.942 | 2.6370 |
| VASP | r2scan+rvv10 | 600 | Li8Sr4Th4O16 | 13.677 | 6 | −589.62223 | −3.014 | 2.9685 |
| VASP | r2scan+rvv10 | 600 | Li8Sr4Th4O16 | 16.392 | 7 | −572.55058 | −0.750 | 6.2371 |
| VASP | r2scan+rvv10 | 600 | Li8Sr4Th4O16 | 19.776 | 7 | −567.74680 | −2.046 | 7.2536 |
| VASP | r2scan+rvv10 | 600 | Li8Sr4Th4O16 | 13.632 | 7 | −587.81158 | −2.331 | 2.9882 |
| VASP | r2scan+rvv10 | 600 | Li8Sr4Th4O16 | 16.294 | 6 | −575.41143 | 2.975 | 9.1924 |
| VASP | r2scan+rvv10 | 600 | Li8Sr4Th4O16 | 18.603 | 7 | −565.73525 | −1.707 | 5.6679 |
